# Local structure and the atoms' vibrations: KH2Pb2AuO4, polymorph S72

The nominal charges in KH2Pb2AuO4 are K +1, H +1, Pb +2, Au +1 and O -2.

Local structure and the atoms' vibrations of polymorph S72: near contacts, from the learned potential's harmonic phonons
| Pair | Contacts in the primitive cell | Mean length (Å) | Static variance (Å²) | Thermal σ² at 20 K (Å²) | At 300 K | Range of lengths (Å) | Range of σ² at 300 K |
| --- | --- | --- | --- | --- | --- | --- | --- |
| H–O | 4 | 0.974 | 0.0000 | 0.0050 | 0.0050 | 0.973 to 0.975 | 0.0049 to 0.0050 |
| K–H | 6 | 2.691 | 0.0044 | 0.0241 | 0.0360 | 2.601 to 2.758 | 0.0284 to 0.0407 |
| H–Pb from 2.59 Å | 4 | 2.606 | 0.0002 | 0.0155 | 0.0173 | 2.590 to 2.621 | 0.0165 to 0.0180 |
| H–Pb from 3.02 Å | 2 | 3.020 | 0.0000 | 0.0138 | 0.0230 | 3.020 to 3.020 | 0.0230 to 0.0230 |
| H–Pb from 3.46 Å | 2 | 3.458 | 0.0000 | 0.0212 | 0.0436 | 3.458 to 3.458 | 0.0436 to 0.0436 |
| K–O from 2.71 Å | 8 | 2.747 | 0.0023 | 0.0074 | 0.0205 | 2.711 to 2.828 | 0.0173 to 0.0248 |
| K–O from 3.04 Å | 6 | 3.100 | 0.0025 | 0.0102 | 0.0481 | 3.042 to 3.163 | 0.0406 to 0.0619 |
| Au–O | 4 | 2.044 | 0.0003 | 0.0023 | 0.0029 | 2.028 to 2.060 | 0.0028 to 0.0031 |
| Pb–O | 16 | 2.365 | 0.0116 | 0.0040 | 0.0102 | 2.224 to 2.508 | 0.0047 to 0.0181 |

The atoms' vibrations in S72, where β is the reduced partition function ratio for a nominal isotope one unit heavier than the element's mean mass
| Element | Kinetic energy at 300 K (meV) | Mean force constant (N/m) | 1000 ln β per mass unit at 300 K | At 600 K |
| --- | --- | --- | --- | --- |
| H | 159.21 | 268 | 2319.93 | 932.72 |
| O | 49.97 | 233 | 25.46 | 7.85 |
| K | 40.02 | 40 | 1.20 | 0.31 |
| Au | 40.00 | 201 | 0.24 | 0.06 |
| Pb | 39.62 | 143 | 0.16 | 0.04 |

Limits and warnings
The motion is harmonic, so the peaks are symmetric. These values have no error bar of their own.
With the force constants interpolated between the supercell's own wave vectors, S72 has imaginary modes down to 0.23i THz, which are left out of any sum that meets them. At q = (0, 1/10, 1/10) in the conventional cell's reciprocal axes, interpolation gives 0.23i THz, and a supercell that holds that wave vector gives 0.21 THz. So that mode is an artefact of the interpolation.
In S72 50% of the rms force at 100 K isn't harmonic, so its values at that temperature and above are rough.
No separate long-range electric term is added to the phonons, so the splitting of longitudinal from transverse optical modes is missing at Γ and rough near it.
A shell ends at the widest gap in its distances that begins within 1.35 times the shortest. For loose contacts a small change of structure can move that end far, so their counts and means can't be compared between polymorphs. The H–Pb contacts stop at 3.458 Å, and the next is at 3.997 Å.
Hydrogen's ln β is rough, since it is first order in a mass that doubles.

Wall time and hardware
The phonons, the pair distributions and the neutron spectra together, in the learned potential, for S72 (20 atoms in the cell): 24 s on one H100 and 20 CPU cores, both shared with up to five other calculations.
